# Phonons of S99 in DFT: Fr3Pd5

Calculated with VASP (r²SCAN+rVV10) and phonopy.

## The displacements

| Run | Atom | Displacement (Å) | Energy above the undisplaced cell (meV) | Restoring force over displacement (eV/Å²) | Electronic steps |
| --- | --- | --- | --- | --- | --- |
| 1 | Pd 1 | 0.0083 0.0182 −0.0001 | 0.51 | 4.367 | 18 |
| 2 | Pd 1 | 0.0000 −0.0070 0.0187 | 2.13 | 9.577 | 18 |
| 3 | Pd 1 | 0.0135 −0.0147 0.0001 | 1.37 | 6.216 | 18 |
| 4 | Pd 4 | 0.0083 0.0182 −0.0001 | 0.60 | 4.664 | 18 |
| 5 | Pd 4 | 0.0000 −0.0070 0.0187 | 2.13 | 9.738 | 19 |
| 6 | Pd 4 | 0.0135 −0.0147 0.0001 | 1.45 | 6.281 | 19 |
| 7 | Pd 10 | 0.0083 0.0182 −0.0001 | 1.15 | 4.839 | 19 |
| 8 | Pd 10 | 0.0000 −0.0070 0.0187 | 2.25 | 10.641 | 18 |
| 9 | Pd 10 | 0.0135 −0.0147 0.0001 | 0.99 | 6.331 | 19 |
| 10 | Pd 19 | 0.0083 0.0182 −0.0001 | 0.70 | 3.869 | 18 |
| 11 | Pd 19 | 0.0000 −0.0070 0.0187 | 2.35 | 11.222 | 19 |
| 12 | Pd 19 | 0.0135 −0.0147 0.0001 | 1.08 | 6.609 | 19 |
| 13 | Pd 22 | 0.0083 0.0182 −0.0001 | 0.85 | 4.939 | 19 |
| 14 | Pd 22 | 0.0000 −0.0070 0.0187 | 2.50 | 11.700 | 19 |
| 15 | Pd 22 | 0.0135 −0.0147 0.0001 | 1.41 | 7.301 | 19 |
| 16 | Fr 31 | 0.0083 0.0182 −0.0001 | 0.28 | 2.731 | 18 |
| 17 | Fr 31 | 0.0000 −0.0070 0.0187 | 0.31 | 0.652 | 19 |
| 18 | Fr 31 | 0.0135 −0.0147 0.0001 | 0.67 | 2.074 | 19 |
| 19 | Fr 34 | 0.0083 0.0182 −0.0001 | 0.69 | 2.563 | 19 |
| 20 | Fr 34 | 0.0000 −0.0070 0.0187 | 0.04 | 0.614 | 18 |
| 21 | Fr 34 | 0.0135 −0.0147 0.0001 | 0.26 | 1.971 | 18 |
| 22 | Fr 37 | 0.0083 0.0182 −0.0001 | 0.38 | 2.596 | 18 |
| 23 | Fr 37 | 0.0000 −0.0070 0.0187 | 0.00 | 0.520 | 18 |
| 24 | Fr 37 | 0.0135 −0.0147 0.0001 | 0.58 | 1.982 | 19 |
| 25 | Pd 1 | −0.0083 −0.0182 0.0001 | 1.31 | 4.567 | 18 |
| 26 | Pd 1 | −0.0000 0.0070 −0.0187 | 1.80 | 9.723 | 19 |
| 27 | Pd 1 | −0.0135 0.0147 −0.0001 | 1.12 | 6.032 | 18 |
| 28 | Pd 4 | −0.0083 −0.0182 0.0001 | 1.36 | 4.956 | 18 |
| 29 | Pd 4 | −0.0000 0.0070 −0.0187 | 1.84 | 9.704 | 18 |
| 30 | Pd 4 | −0.0135 0.0147 −0.0001 | 1.02 | 5.872 | 19 |
| 31 | Pd 10 | −0.0083 −0.0182 0.0001 | 0.80 | 4.670 | 19 |
| 32 | Pd 10 | −0.0000 0.0070 −0.0187 | 2.05 | 10.561 | 19 |
| 33 | Pd 10 | −0.0135 0.0147 −0.0001 | 1.61 | 6.559 | 19 |
| 34 | Pd 19 | −0.0083 −0.0182 0.0001 | 0.88 | 3.851 | 18 |
| 35 | Pd 19 | −0.0000 0.0070 −0.0187 | 2.17 | 11.139 | 19 |
| 36 | Pd 19 | −0.0135 0.0147 −0.0001 | 1.56 | 6.492 | 18 |
| 37 | Pd 22 | −0.0083 −0.0182 0.0001 | 1.18 | 4.992 | 19 |
| 38 | Pd 22 | −0.0000 0.0070 −0.0187 | 2.19 | 11.552 | 19 |
| 39 | Pd 22 | −0.0135 0.0147 −0.0001 | 1.51 | 7.205 | 20 |
| 40 | Fr 31 | −0.0083 −0.0182 0.0001 | 0.87 | 2.755 | 18 |
| 41 | Fr 31 | −0.0000 0.0070 −0.0187 | 0.00 | 0.668 | 19 |
| 42 | Fr 31 | −0.0135 0.0147 −0.0001 | 0.21 | 2.050 | 18 |
| 43 | Fr 34 | −0.0083 −0.0182 0.0001 | 0.40 | 2.621 | 19 |
| 44 | Fr 34 | −0.0000 0.0070 −0.0187 | 0.26 | 0.658 | 18 |
| 45 | Fr 34 | −0.0135 0.0147 −0.0001 | 0.57 | 1.933 | 19 |
| 46 | Fr 37 | −0.0083 −0.0182 0.0001 | 0.71 | 2.616 | 19 |
| 47 | Fr 37 | −0.0000 0.0070 −0.0187 | 0.25 | 0.503 | 19 |
| 48 | Fr 37 | −0.0135 0.0147 −0.0001 | 0.26 | 1.970 | 19 |

## The run that the report quotes

```
DAV:  13    -0.174544878993E+04    0.16106E-03   -0.15733E-03 17872   0.319E-01    0.850E-02
DAV:  14    -0.174544878140E+04    0.85225E-05   -0.74008E-04 19656   0.141E-01    0.468E-02
DAV:  15    -0.174544876670E+04    0.14703E-04   -0.15824E-04 18896   0.850E-02    0.269E-02
DAV:  16    -0.174544876702E+04   -0.32375E-06   -0.54796E-05 16824   0.493E-02    0.181E-02
DAV:  17    -0.174544876775E+04   -0.72827E-06   -0.20066E-05 13048   0.351E-02    0.127E-02
DAV:  18    -0.174544876945E+04   -0.16988E-05   -0.78203E-06  8480   0.202E-02    0.791E-03
DAV:  19    -0.174544876859E+04    0.85909E-06   -0.26098E-06  6720   0.152E-02
   1 F= -.17454488E+04 E0= -.17453481E+04  d E =-.201284E+00
```

```
  FREE ENERGIE OF THE ION-ELECTRON SYSTEM (eV)
  ---------------------------------------------------
  free  energy   TOTEN  =     -1745.44876859 eV

  energy  without entropy=    -1745.24748413  energy(sigma->0) =    -1745.34812636
 POSITION                                       TOTAL-FORCE (eV/Angst)
 -----------------------------------------------------------------------------------
      1.13412     -2.15527      6.86457         0.010919      0.026484      0.005921
      5.67561     -2.15259      6.86661         0.009931      0.026989      0.004447
     10.21709     -2.14990      6.86864         0.010807      0.026474      0.002360
      3.40467     -3.39928     10.62635        -0.023682      0.010754      0.018520
      7.94616     -3.39660     10.62839         0.003741      0.020307      0.005967
     12.48764     -3.39391     10.63042         0.034457      0.010052      0.019263
     12.49058     -2.41737      5.41602        -0.010058     -0.025440     -0.004905
      3.40761     -2.42274      5.41195        -0.011754     -0.026657     -0.003761
      7.94909     -2.42005      5.41398        -0.009536     -0.027988     -0.002802
     10.21731     -3.57172      9.15703         0.007485     -0.022105     -0.014358
      1.13434     -3.57709      9.15296         0.008472     -0.041492      0.058783
      5.67582     -3.57441      9.15499         0.008103     -0.020188     -0.014002
      3.40739     -1.00092      3.12356        -0.007425      0.020433      0.019203
      7.94888     -0.99823      3.12560        -0.007240      0.019965      0.014755
     12.49036     -0.99555      3.12763        -0.008591      0.017991      0.018082
     10.22003     -1.17336      1.65424        -0.005722     -0.021310     -0.005412
      1.13706     -1.17873      1.65017        -0.006500     -0.056357      0.047142
      5.67854     -1.17604      1.65220        -0.002958     -0.021333     -0.007341
     10.21864     -1.71354      4.25009         0.012290      0.001741     -0.006307
      1.13566     -1.71891      4.24603         0.013565      0.002033     -0.004410
      5.67715     -1.71622      4.24806         0.015506      0.000873     -0.007135
      1.13492     -4.33242     11.68885         0.009873      0.099073     -0.218335
      5.67641     -4.32274     11.67215         0.008794      0.005632     -0.005124
     10.21789     -4.32005     11.67418         0.009099      0.004670     -0.004604
     12.48978     -0.24722      0.61048        -0.046388     -0.013722      0.020967
      3.40681     -0.25259      0.60641         0.027985     -0.012662      0.020102
      7.94829     -0.24990      0.60844        -0.009026     -0.004948      0.004267
      3.40606     -2.85910      8.03050        -0.014295     -0.002746      0.010725
      7.94755     -2.85642      8.03253        -0.013979     -0.001168      0.006206
     12.48904     -2.85373      8.03456        -0.014141     -0.003424      0.010656
      3.40128      0.56456      6.28553         0.000132      0.016928     -0.001007
      7.94276      0.56725      6.28756         0.000381      0.017028     -0.000896
      7.94740     -9.32414      6.31927         0.000482      0.017329     -0.000981
     10.21639     -7.95986      2.34584         0.002037      0.001103      0.013687
      5.67027      1.92884      2.31210         0.002107     -0.008059      0.004028
     10.21175      1.93153      2.31413         0.002147     -0.007633      0.004266
     10.22410    -10.58997     10.36641        -0.001071      0.003869      0.010047
      5.67797     -0.70126     10.33267        -0.001062      0.008808      0.010024
     10.21946     -0.69858     10.33470        -0.001263      0.009410      0.010204
      3.40831      3.38722      9.93475        -0.000664      0.010375     -0.003806
      3.41295     -6.50417      9.96646        -0.003398      0.010944     -0.003580
      7.95443     -6.50148      9.96849        -0.002173      0.008342     -0.004055
     10.22342     -5.13721      5.99506        -0.000355     -0.017426      0.000913
      5.67730      4.75150      5.96132        -0.000263     -0.016805      0.001397
      5.68194     -5.13989      5.99303        -0.000291     -0.016778      0.001108
      3.40060      6.01732      1.91418         0.000742     -0.010199     -0.010026
      3.40524     -3.87406      1.94589         0.001550     -0.009821     -0.010026
      7.94673     -3.87138      1.94792         0.001229     -0.009346     -0.010165
 -----------------------------------------------------------------------------------
    total drift:                               -0.000666      0.001078     -0.000580
```

## Frequencies at the wave vectors that the supercell holds, in THz

(−0.333, 0.333, 0.000): 0.44 0.51 0.56 0.62 0.69 0.71 0.74 0.83 0.88 0.95 1.00 1.03 1.10 1.15 1.22 1.50 1.55 1.65 1.67 1.75 2.10 2.12 2.31 2.55 2.65 2.67 2.74 2.80 2.82 2.98 2.99 3.59 3.78 3.87 3.89 4.24 4.26 4.38 4.42 4.90 4.93 6.02 6.13 6.17 6.49 6.57 6.67 6.73
